# Inelastic neutron scattering: CsRbTlCoCl6, polymorph S1484

The nominal charges in CsRbTlCoCl6 are Cs +1, Rb +1, Tl +1, Co +3 and Cl -1.

Inelastic neutron scattering of polymorph S1484: peaks of a powder's coherent one-phonon spectrum at 20 K, from the learned potential's phonons, averaged over Q from 2 to 10 1/Å
A peak is a bin, 0.57 meV wide, that stands over three combined standard errors above the dip between it and any higher one. The search starts after the first bin that lies wholly above 0.1 THz, and at most the ten highest are listed.
| Energy (meV) | THz | S (fm² per meV and atom) | Standard error of S over ten batches of directions |
| --- | --- | --- | --- |
| 2.0 | 0.48 | 1.1861 | ±0.0358 |
| 5.4 | 1.31 | 0.8859 | ±0.0149 |
| 8.3 | 2.00 | 0.6935 | ±0.0115 |
| 11.1 | 2.69 | 0.4777 | ±0.0117 |
| 15.7 | 3.80 | 0.4387 | ±0.0071 |
| 18.0 | 4.35 | 0.3267 | ±0.0073 |
| 33.4 | 8.08 | 0.1404 | ±0.0045 |
| 35.1 | 8.50 | 0.1489 | ±0.0022 |
| 36.3 | 8.77 | 0.0990 | ±0.0027 |
| 39.1 | 9.47 | 0.0979 | ±0.0022 |

Limits and warnings
The bars cover the sampling alone. Incoherent scattering, absorption, scattering by several phonons and the modes' widths are left out, as is which Q and E an instrument can reach.
As relaxed in the potential, S1484 has only the symmetry P1 within the tolerance used, so tensors' entries that DFT's Cm forbids, and small differences between its equal sites, shouldn't be trusted.
With the force constants interpolated between the supercell's own wave vectors, S1484 has imaginary modes down to 0.14i THz, which are left out of any sum that meets them. At q = (−1/4, −1/12, −1/12) in the conventional cell's reciprocal axes, interpolation gives 0.14i THz, and a supercell that holds that wave vector gives 0.22 THz. So that mode is an artefact of the interpolation.
In S1484 84% of the rms force at 300 K isn't harmonic, so its values at that temperature and above are rough.
For Rb in S1484 76% of the rms force isn't harmonic at 100 K, so that element's motion is rough from there.
No separate long-range electric term is added to the phonons, so the splitting of longitudinal from transverse optical modes is missing at Γ and rough near it.
The potential has no spins, and magnetic scattering is left out.

Wall time and hardware
The phonons, the pair distributions and the neutron spectra together, in the learned potential, for S1484 (20 atoms in the cell): 7 s on one H100 and 20 CPU cores, both shared with up to five other calculations.
